# Phonons of S2 in DFT: Dy3Au4F13

Calculated with VASP (r²SCAN+rVV10) and phonopy.

## The displacements

| Run | Atom | Displacement (Å) | Energy above the undisplaced cell (meV) | Restoring force over displacement (eV/Å²) | Electronic steps |
| --- | --- | --- | --- | --- | --- |
| 1 | F 1 | −0.0108 −0.0168 −0.0000 | 1.35 | 6.604 | 11 |
| 2 | F 1 | −0.0108 0.0168 −0.0000 | 2.20 | 11.230 | 11 |
| 3 | F 1 | 0.0017 0.0000 −0.0199 | 1.46 | 7.596 | 11 |
| 4 | F 3 | −0.0108 −0.0168 −0.0000 | 1.90 | 9.602 | 11 |
| 5 | F 3 | −0.0108 0.0168 −0.0000 | 2.21 | 10.910 | 11 |
| 6 | F 3 | 0.0017 0.0000 −0.0199 | 1.57 | 8.021 | 11 |
| 7 | F 5 | −0.0108 −0.0168 −0.0000 | 1.30 | 6.338 | 11 |
| 8 | F 5 | −0.0108 0.0168 −0.0000 | 2.53 | 12.599 | 11 |
| 9 | F 5 | 0.0017 0.0000 −0.0199 | 1.34 | 6.287 | 11 |
| 10 | F 11 | −0.0108 −0.0168 −0.0000 | 1.02 | 5.172 | 11 |
| 11 | F 11 | 0.0017 0.0000 −0.0199 | 1.12 | 5.928 | 11 |
| 12 | F 25 | −0.0108 −0.0168 −0.0000 | 1.18 | 5.906 | 11 |
| 13 | F 25 | 0.0017 0.0000 −0.0199 | 2.00 | 9.695 | 11 |
| 14 | F 27 | −0.0108 −0.0168 −0.0000 | 1.09 | 5.477 | 11 |
| 15 | F 27 | 0.0017 0.0000 −0.0199 | 1.62 | 8.373 | 11 |
| 16 | F 29 | −0.0108 −0.0168 −0.0000 | 2.63 | 13.533 | 11 |
| 17 | F 29 | −0.0108 0.0168 −0.0000 | 2.49 | 11.575 | 11 |
| 18 | F 29 | 0.0017 0.0000 −0.0199 | 0.92 | 4.332 | 11 |
| 19 | F 33 | −0.0108 −0.0168 −0.0000 | 0.73 | 3.561 | 11 |
| 20 | F 33 | 0.0017 0.0000 −0.0199 | 1.47 | 7.772 | 11 |
| 21 | F 41 | −0.0108 −0.0168 −0.0000 | 1.03 | 5.150 | 11 |
| 22 | F 41 | 0.0017 0.0000 −0.0199 | 1.41 | 7.496 | 11 |
| 23 | Dy 53 | −0.0108 −0.0168 −0.0000 | 3.43 | 17.135 | 11 |
| 24 | Dy 53 | 0.0017 0.0000 −0.0199 | 2.52 | 14.061 | 11 |
| 25 | Dy 57 | −0.0108 −0.0168 −0.0000 | 3.48 | 17.302 | 11 |
| 26 | Dy 57 | 0.0017 0.0000 −0.0199 | 3.71 | 18.691 | 11 |
| 27 | Dy 61 | −0.0108 −0.0168 −0.0000 | 3.07 | 15.270 | 11 |
| 28 | Dy 61 | 0.0017 0.0000 −0.0199 | 3.72 | 18.070 | 11 |
| 29 | Au 65 | −0.0108 −0.0168 −0.0000 | 7.64 | 38.391 | 11 |
| 30 | Au 65 | 0.0017 0.0000 −0.0199 | 4.54 | 23.050 | 11 |
| 31 | Au 69 | −0.0108 −0.0168 −0.0000 | 0.70 | 3.736 | 11 |
| 32 | Au 69 | 0.0017 0.0000 −0.0199 | 3.32 | 17.061 | 11 |
| 33 | Au 71 | −0.0108 −0.0168 −0.0000 | 1.32 | 6.891 | 11 |
| 34 | Au 71 | 0.0017 0.0000 −0.0199 | 0.23 | 3.768 | 11 |
| 35 | Au 73 | −0.0108 −0.0168 −0.0000 | 1.72 | 8.605 | 11 |
| 36 | Au 73 | −0.0108 0.0168 −0.0000 | 1.70 | 8.488 | 11 |
| 37 | Au 73 | 0.0017 0.0000 −0.0199 | 1.19 | 5.918 | 11 |
| 38 | F 1 | 0.0108 0.0168 0.0000 | 1.30 | 6.537 | 11 |
| 39 | F 1 | 0.0108 −0.0168 0.0000 | 2.32 | 11.287 | 11 |
| 40 | F 1 | −0.0017 0.0000 0.0199 | 1.54 | 7.388 | 11 |
| 41 | F 3 | 0.0108 0.0168 0.0000 | 1.90 | 9.357 | 11 |
| 42 | F 3 | 0.0108 −0.0168 0.0000 | 2.08 | 10.442 | 11 |
| 43 | F 3 | −0.0017 0.0000 0.0199 | 1.58 | 7.720 | 11 |
| 44 | F 5 | 0.0108 0.0168 0.0000 | 1.22 | 6.226 | 11 |
| 45 | F 5 | 0.0108 −0.0168 0.0000 | 2.59 | 13.008 | 11 |
| 46 | F 5 | −0.0017 0.0000 0.0199 | 1.16 | 6.147 | 11 |
| 47 | F 11 | 0.0108 0.0168 0.0000 | 1.04 | 5.065 | 11 |
| 48 | F 11 | −0.0017 0.0000 0.0199 | 1.25 | 5.879 | 11 |
| 49 | F 25 | 0.0108 0.0168 0.0000 | 1.20 | 6.048 | 11 |
| 50 | F 25 | −0.0017 0.0000 0.0199 | 1.88 | 9.740 | 11 |
| 51 | F 27 | 0.0108 0.0168 0.0000 | 1.09 | 5.378 | 11 |
| 52 | F 27 | −0.0017 0.0000 0.0199 | 1.68 | 8.057 | 11 |
| 53 | F 29 | 0.0108 0.0168 0.0000 | 2.56 | 12.357 | 11 |
| 54 | F 29 | 0.0108 −0.0168 0.0000 | 2.38 | 12.706 | 11 |
| 55 | F 29 | −0.0017 0.0000 0.0199 | 0.87 | 4.530 | 11 |
| 56 | F 33 | 0.0108 0.0168 0.0000 | 0.70 | 3.592 | 11 |
| 57 | F 33 | −0.0017 0.0000 0.0199 | 1.71 | 8.149 | 11 |
| 58 | F 41 | 0.0108 0.0168 0.0000 | 1.03 | 5.119 | 11 |
| 59 | F 41 | −0.0017 0.0000 0.0199 | 1.68 | 7.797 | 11 |
| 60 | Dy 53 | 0.0108 0.0168 0.0000 | 3.36 | 16.775 | 11 |
| 61 | Dy 53 | −0.0017 0.0000 0.0199 | 3.17 | 14.351 | 11 |
| 62 | Dy 57 | 0.0108 0.0168 0.0000 | 3.50 | 17.502 | 11 |
| 63 | Dy 57 | −0.0017 0.0000 0.0199 | 3.77 | 18.542 | 11 |
| 64 | Dy 61 | 0.0108 0.0168 0.0000 | 3.08 | 15.398 | 11 |
| 65 | Dy 61 | −0.0017 0.0000 0.0199 | 3.49 | 17.850 | 11 |
| 66 | Au 65 | 0.0108 0.0168 0.0000 | 7.68 | 38.263 | 11 |
| 67 | Au 65 | −0.0017 0.0000 0.0199 | 4.68 | 23.110 | 11 |
| 68 | Au 69 | 0.0108 0.0168 0.0000 | 0.81 | 3.792 | 11 |
| 69 | Au 69 | −0.0017 0.0000 0.0199 | 3.46 | 16.833 | 11 |
| 70 | Au 71 | 0.0108 0.0168 0.0000 | 1.43 | 6.901 | 11 |
| 71 | Au 71 | −0.0017 0.0000 0.0199 | 1.31 | 3.987 | 11 |
| 72 | Au 73 | 0.0108 0.0168 0.0000 | 1.72 | 8.601 | 11 |
| 73 | Au 73 | 0.0108 −0.0168 0.0000 | 1.69 | 8.489 | 11 |
| 74 | Au 73 | −0.0017 0.0000 0.0199 | 1.19 | 5.918 | 11 |

## The run that the report quotes

```
DAV:   5    -0.155765209366E+04    0.23675E-02   -0.20954E-02  8320   0.863E-01    0.343E-01
DAV:   6    -0.155765210252E+04   -0.88654E-05   -0.28061E-03  8384   0.230E-01    0.326E-01
DAV:   7    -0.155765207778E+04    0.24740E-04   -0.39167E-04  8576   0.104E-01    0.199E-01
DAV:   8    -0.155765204615E+04    0.31632E-04   -0.18505E-04  8264   0.686E-02    0.876E-02
DAV:   9    -0.155765202042E+04    0.25733E-04   -0.10220E-04  7392   0.605E-02    0.398E-02
DAV:  10    -0.155765201866E+04    0.17624E-05   -0.40671E-05  6976   0.260E-02    0.469E-02
DAV:  11    -0.155765201946E+04   -0.79873E-06   -0.34752E-06  3240   0.131E-02
   1 F= -.15576520E+04 E0= -.15576520E+04  d E =-.156197E-10
```

```
  FREE ENERGIE OF THE ION-ELECTRON SYSTEM (eV)
  ---------------------------------------------------
  free  energy   TOTEN  =     -1557.65201946 eV

  energy  without entropy=    -1557.65201946  energy(sigma->0) =    -1557.65201946
 POSITION                                       TOTAL-FORCE (eV/Angst)
 -----------------------------------------------------------------------------------
     -5.06409      2.91829    -16.01910         0.000911      0.003380      0.002214
     -0.78222      2.91829    -16.00318        -0.003101      0.002067     -0.002825
     -5.36415      2.90353     -0.53577        -0.000435     -0.000502      0.000209
     -5.36415     -3.78347     -0.53577        -0.000267     -0.000377     -0.000190
     -4.04572      0.35963     -3.77249         0.000571      0.000945      0.004572
     -4.04572     -6.32737     -3.77249         0.000546      0.000939      0.004576
     -2.91643     -0.35963    -14.95985         0.003665     -0.001420     -0.002766
     -2.91643      6.32737    -14.95985        -0.001015     -0.009746     -0.006232
     -5.36415      0.43997     -0.53577        -0.000260      0.000634      0.000149
     -1.08228      0.43997     -0.51985        -0.000469      0.000275     -0.000205
     -3.78164      5.01524    -17.24482        -0.003077     -0.001240     -0.001213
     -3.78164     -1.67175    -17.24482         0.000637      0.000345     -0.001022
     -1.59801     -2.90353    -18.19657        -0.000030      0.001220      0.002786
     -1.59801      3.78347    -18.19657         0.000004      0.000121      0.000605
     -1.89806     -0.42521     -2.71324         0.000826      0.001021      0.002552
     -6.17993     -0.42521     -2.72916         0.000875      0.001119      0.002569
     -3.18052     -5.01524     -1.48752         0.001709      0.000042      0.002990
     -3.18052      1.67175     -1.48752         0.001485     -0.000049      0.002754
     -1.59801     -0.43997    -18.19657        -0.000370     -0.001394      0.002090
     -5.87987     -0.43997    -18.21249         0.000509     -0.000269      0.000994
     -4.04572      2.98387     -3.77249         0.000546     -0.000983      0.004559
     -4.04572     -3.70312     -3.77249         0.000581     -0.000923      0.004573
     -2.91643     -2.98387    -14.95985         0.002492      0.004270     -0.005406
     -2.91643      3.70312    -14.95985        -0.007888     -0.008990     -0.001261
     -0.90337     -1.67175    -13.93724        -0.138816     -0.048979     -0.086788
     -5.18524     -1.67175    -13.95316         0.003438     -0.000927      0.004237
     -2.22783     -1.67175    -11.46170         0.002337     -0.000693     -0.003669
     -6.50970     -1.67175    -11.47762        -0.131166     -0.056985     -0.088235
     -3.22787     -3.04920     -6.10196         0.003987     -0.005258      0.001856
     -3.22787      3.63779     -6.10196         0.003914     -0.005501      0.001926
     -3.22787     -0.29429     -6.10196         0.003917      0.005413      0.001913
     -7.50974     -0.29429     -6.11788         0.003903      0.005482      0.001986
     -5.77403      1.67175    -13.69959         0.012459      0.008971     -0.004840
     -1.49216      1.67175    -13.68367        -0.011933      0.005072     -0.007252
     -1.89806     -2.91829     -2.71324         0.000854     -0.001091      0.002618
     -6.17993     -2.91829     -2.72916         0.000845     -0.001087      0.002521
     -3.73428      3.04920    -12.63038        -0.030340     -0.265278     -0.001449
     -3.73428     -3.63779    -12.63038        -0.003070      0.010111     -0.001481
     -4.73432      1.67175     -7.27064         0.000729      0.000070      0.002522
     -0.45246      1.67175     -7.25472         0.000688     -0.000257      0.003394
     -3.02619      1.67175    -16.95311        -0.001750      0.000148      0.000911
     -3.02619     -5.01524    -16.95311         0.000489      0.000686     -0.004650
     -3.93597     -1.67175     -1.77923         0.000596     -0.000010      0.003121
     -3.93597      5.01524     -1.77923         0.000406     -0.000017      0.002973
     -6.05879      1.67175     -4.79510         0.000090      0.000023     -0.003528
     -1.77692      1.67175     -4.77918        -0.000200     -0.000020     -0.003784
     -5.06409      0.42521    -16.01910         0.002958      0.001395     -0.001261
     -0.78222      0.42521    -16.00318        -0.003990     -0.004263     -0.002320
     -3.73428      0.29429    -12.63038        -0.003141     -0.000478     -0.003585
      0.54759      0.29429    -12.61446        -0.032834     -0.251757     -0.015169
     -1.18813     -1.67175     -5.03275        -0.001376     -0.000104      0.004341
     -5.46999     -1.67175     -5.04867        -0.001491     -0.000093      0.004503
     -3.30721     -1.67175     -3.98397         0.000840     -0.000016     -0.013981
     -3.30721      5.01524     -3.98397         0.000983      0.000029     -0.013917
     -3.65495      1.67175    -14.74837         0.001143     -0.025940     -0.009240
     -3.65495     -5.01524    -14.74837         0.000708     -0.025810      0.035130
     -1.75604     -1.67175     -0.78973         0.000527      0.000418     -0.004660
     -6.03790     -1.67175     -0.80565        -0.000549     -0.000226     -0.004065
     -5.20612      1.67175    -17.94261        -0.001682     -0.002270     -0.001317
     -0.92425      1.67175    -17.92669         0.002355      0.000697      0.000812
     -1.68669     -1.67175    -16.24840        -0.008159     -0.000137     -0.010804
     -5.96856     -1.67175    -16.26431        -0.002826      0.008743      0.012288
     -5.27546      1.67175     -2.48394         0.002272     -0.000056     -0.009210
     -0.99360      1.67175     -2.46803         0.002173      0.000000     -0.008828
     -3.70527      4.99840    -12.72680         0.337807      0.692995      0.201487
     -3.69449     -1.67175    -12.72676        -0.019050     -0.003767     -0.005114
     -3.26767     -5.01524     -6.00558         0.002270     -0.000258      0.002379
     -3.26767      1.67175     -6.00558         0.002772      0.000093      0.002970
     -5.69751      1.67175    -11.49879        -0.022354     -0.017912     -0.000868
     -1.41564      1.67175    -11.48287         0.011175     -0.011999     -0.005032
     -3.48563     -1.67175     -8.95446        -0.004463      0.000039     -0.025659
     -3.48563      5.01524     -8.95446        -0.004272      0.000097     -0.030617
     -1.34014     -3.34350     -9.35821        -0.000059     -0.000280      0.000572
     -1.34014      3.34350     -9.35821        -0.000724      0.001293     -0.002753
     -5.62201      0.00000     -9.37413        -0.000182     -0.001062     -0.001795
     -1.34014      0.00000     -9.35821         0.000037      0.000373      0.000504
     -1.26464     -1.67175     -7.23355         0.005487      0.000433      0.004908
     -5.54651     -1.67175     -7.24947         0.005165      0.000373      0.004930
     -3.47652      1.67175     -9.77788         0.004018     -0.000657      0.027515
     -3.47652     -5.01524     -9.77788         0.004640     -0.000251      0.026486
 -----------------------------------------------------------------------------------
    total drift:                               -0.000235      0.000544      0.000138
```

## Frequencies at the wave vectors that the supercell holds, in THz

(0.500, 0.500, 0.000): 0.34 0.34 0.85 0.85 1.38 1.38 1.49 1.49 1.94 1.94 2.09 2.09 2.36 2.36 2.48 2.48 2.69 2.69 2.87 2.87 3.05 3.05 3.18 3.18 3.21 3.21 3.42 3.42 3.52 3.52 3.60 3.60 3.73 3.73 3.94 3.94 4.33 4.33 4.51 4.51 4.60 4.60 4.66 4.66 4.91 4.91 5.09 5.09 5.52 5.52 5.60 5.60 5.73 5.73 5.91 5.91 6.12 6.12 6.70 6.70 6.93 6.93 6.98 6.98 7.21 7.21 7.38 7.38 7.45 7.45 7.66 7.66 7.92 7.92 8.00 8.00 8.15 8.15 8.83 8.83 8.87 8.87 9.03 9.03 9.47 9.47 9.50 9.50 10.04 10.04 10.38 10.38 10.61 10.61 10.94 10.94 11.32 11.32 11.70 11.70 12.70 12.70 12.98 12.98 13.42 13.42 14.10 14.10 14.36 14.36 14.56 14.56 14.90 14.90 16.14 16.14 16.65 16.65 18.03 18.03
